# Fermi surface and conduction: TaTi4NbVPS16Cl4, polymorph S42

The nominal charges in TaTi4NbVPS16Cl4 are Ta +5, Ti +4, Nb +5, V +5, P +5, S -2 and Cl -1.

The Fermi surface of state S42, which stands for 100% of the polymorph at 300 K (VASP, r²SCAN+U; no spin–orbit coupling; BoltzTraP2; directions are Cartesian; ± is the change on a mesh twice as coarse)
| Quantity at 300 K | Value |
| --- | --- |
| Bands that are partly filled | 8 |
| The widest one's width (eV) | 0.95 |
| States per eV and atom | 0.125 ± 0.013 |
| Mean σ/τ (10¹⁹ S/(m s)) | 4.75 ± 0.20 |
| Unscreened plasma energy along (0.00, 0.87, 0.49) (eV) | 0.054 ± 0.012 |
| Unscreened plasma energy along (0.00, −0.49, 0.87) (eV) | 0.18 ± 0.10 |
| Unscreened plasma energy along (1.00, 0.00, 0.00) (eV) | 2.63 ± 0.06 |
| Root mean square speed (10⁶ m/s) | 0.38 |
| Resistivity times free path, for grains side by side (10⁻¹⁶ Ω m²) | 83.4 ± 1.0 |
| Seebeck coefficient with one time between collisions (μV/K) | −7.7 ± 1.6 |

Spins
6 atoms start with a moment (parallel, which needn't be the lowest order), and on the density's mesh the cell ends with 5.21 μB. The moments are kept fully ordered at every temperature. U − J is 2 eV on V, as fixed by matching HSE06's moment in this compound.

Conditions
With the bands that adjoin them, those at the Fermi level span at least 1.4 eV. A large cell folds its bands, so one band's width doesn't show that the electrons are localised. The crystal conducts over twenty times better along (1.00, 0.00, 0.00) than across it. A metal so nearly one-dimensional is prone to a distortion or a spin wave that a larger cell would allow. Across that axis band transport hardly applies. Spin–orbit coupling, which is strong on Ta, may split bands and reshape the sheets. The open shells' filling and moments are those in which this run settled, from one start. A lower state could change these values by far more than their error bars.

Wall time and hardware
VASP, r²SCAN+U, the density and the bands on the dense mesh, with their sums; 56 atoms; 12607 s on 60 CPUs (Intel Xeon)
